# Powder patterns and thermal motion: Sr3V5F26, polymorph S4

DFT here is VASP in r²SCAN+rVV10.

The nominal charges in Sr3V5F26 are Sr +2, V +4 and F -1.

Conventional cell of polymorph S4 at 300 K, from DFT's static cell and the learned potential's expansion by zero-point and thermal motion together
| Space group | a (Å) | b | c | α (°) | β | γ |
| --- | --- | --- | --- | --- | --- | --- |
| P1 | 5.602 | 8.860 | 10.624 | 108.6 | 93.8 | 103.8 |

Its highest X-ray peaks from 2θ = 3.1° to 70°, simulated for a wavelength of 1.5406 Å and lines 0.12° wide, each given by the reflection that adds the most at its top, and how far the learned potential's own cell would shift that
| h k l | d (Å) | 2θ (°) | Peak's height (highest = 100) | Shift in 2θ (°) |
| --- | --- | --- | --- | --- |
| 1 −1 0 | 5.178 | 17.11 | 77 | −0.24 |
| 1 1 −2 | 3.669 | 24.24 | 100 | −0.22 |
| 1 1 1 | 3.389 | 26.28 | 94 | −0.02 |
| 1 −2 2 | 3.367 | 26.45 | 74 | 0.00 |
| 0 0 3 | 3.316 | 26.87 | 64 | 0.03 |
| −1 2 1 | 3.293 | 27.06 | 59 | −0.21 |

Mean square displacements in S4 at 300 K, in the learned potential (Å²)
| F | V | Sr |
| --- | --- | --- |
| 0.0274 | 0.0120 | 0.0151 |

Limits and warnings
Texture, absorption, anomalous scattering and diffuse scattering are left out.
The neutron pattern is the nuclei's alone, with no magnetic lines.
In S4 55% of the rms force at 600 K isn't harmonic, so its values at that temperature and above are rough.
For Sr in S4 40% of the rms force isn't harmonic at 300 K, so that element's motion is rough from there.
No separate long-range electric term is added to the phonons, so the splitting of longitudinal from transverse optical modes is missing at Γ and rough near it.


Relaxed in the learned potential, S4 has the same structure as S33 and S42, with no atom over 0.01 Å from its counterpart. So the
  thermal motion and expansion here are that one structure's, and can't tell those polymorphs apart.